# Thermal expansion and heat capacity: Sc2SnI8, polymorph S7

The nominal charges in Sc2SnI8 are Sc +3, Sn +2 and I -1.

Thermal expansion and heat capacity of polymorph S7, from harmonic phonons in the learned potential
| At 300 K | Value | Error bar | The bar covers |
| --- | --- | --- | --- |
| Volume expansion, first order (10⁻⁶/K) | 77.1 | ±1.0 | supercell, mesh and strain; the two theories |
| Volume expansion, quasi-harmonic over volume (10⁻⁶/K) | 78.0 | ±1.2 | the two theories; the fit's range |
| Grüneisen parameter, αBV/Cv | 0.98 | ±0.01 | supercell, mesh and strain; the two theories |
| Cp (J/(K mol of atoms)) | 24.84 | ±0.01 | supercell, mesh and strain; the expansion's bar |
| Vibrational entropy (J/(K mol of atoms)) | 48.70 | ±0.01 | supercell, mesh and strain |
| Static bulk modulus (GPa) | 13.3 | ±0.1 | supercell, mesh and strain |
| Bulk modulus, quasi-harmonic over volume (GPa) | 11.7 | ±0.1 | the fit's range |
| Cp (J/(g K)) | 0.223 | ±0.001 | supercell, mesh and strain; the expansion's bar |
| Debye temperature of the hot limit, from the mean square frequency (K) | 221 | not calculated | nothing |

Linear expansion of S7 at 300 K, to first order (10⁻⁶/K)
| Run | Along a | Along b | Along c | Least principal value | Middle | Greatest |
| --- | --- | --- | --- | --- | --- | --- |
| Main | 20.7 | 31.7 | 23.1 | 19.2 | 24.5 | 33.4 |
| Repeated with other settings | 19.8 | 32.0 | 23.1 | 18.8 | 24.0 | 33.9 |

Against temperature
| T (K) | Volume expansion, first order (10⁻⁶/K) | Volume expansion, quasi-harmonic over volume (10⁻⁶/K) | Cp, first order (J/(g K)) | Bulk modulus, quasi-harmonic over volume (GPa) |
| --- | --- | --- | --- | --- |
| 100 | 70.4 | 69.4 | 0.185 | 12.7 |
| 200 | 75.9 | 75.8 | 0.215 | 12.2 |
| 300 | 77.1 | 78.0 | 0.223 | 11.7 |
| 400 | 77.6 | 79.2 | 0.228 | 11.2 |
| 600 | 77.9 | 80.5 | 0.233 | 10.3 |

Sources of the error bar on the first-order volume expansion of S7, added in quadrature
| Source | Arithmetic | Change (10⁻⁶/K) |
| --- | --- | --- |
| supercell, mesh and strain | 76.65 − 77.11 | −0.46 |
| the two theories | 77.96 − 77.11 | 0.85 |

Limits and warnings
No bar covers anharmonicity beyond the quasi-harmonic level or the functional's error.
With the force constants interpolated between the supercell's own wave vectors, S7 has imaginary modes down to 0.17i THz, which are left out of any sum that meets them. At q = (0, 1/5, −1/10) in the conventional cell's reciprocal axes, interpolation gives 0.17i THz, and a supercell that holds that wave vector gives 0.19 THz. So that mode is an artefact of the interpolation.
For Sn in S7 43% of the rms force isn't harmonic at 600 K, so that element's motion is rough from there.
No separate long-range electric term is added to the phonons, so the splitting of longitudinal from transverse optical modes is missing at Γ and rough near it.
Values above room temperature assume that the phase survives.

Wall time and hardware
The relaxation and the phonons at rest, under strain and at each volume, with their tests, in the learned potential, for S7 (44 atoms in the cell): 51 s on one H100 and 20 CPU cores, both shared with up to five other calculations.
